# Thermal expansion and heat capacity: TlAgAs3AuO9, polymorph S49

The nominal charges in TlAgAs3AuO9 are Tl +1, Ag +1, As +5, Au +1 and O -2.

Thermal expansion and heat capacity of polymorph S49, from harmonic phonons in the learned potential
| At 300 K | Value | Error bar | The bar covers |
| --- | --- | --- | --- |
| Volume expansion, first order (10⁻⁶/K) | 23.3 | ±0.5 | supercell, mesh and strain; the two theories |
| Volume expansion, quasi-harmonic over volume (10⁻⁶/K) | 23.4 | ±0.6 | the two theories; the fit's range |
| Grüneisen parameter, αBV/Cv | 0.71 | ±0.02 | supercell, mesh and strain; the two theories |
| Cp (J/(K mol of atoms)) | 17.92 | ±0.01 | supercell, mesh and strain; the expansion's bar |
| Vibrational entropy (J/(K mol of atoms)) | 20.63 | ±0.01 | supercell, mesh and strain |
| Static bulk modulus (GPa) | 68.7 | ±0.1 | supercell, mesh and strain |
| Bulk modulus, quasi-harmonic over volume (GPa) | 63.8 | ±1.5 | the fit's range |
| Cp (J/(g K)) | 0.306 | ±0.001 | supercell, mesh and strain; the expansion's bar |
| Debye temperature of the hot limit, from the mean square frequency (K) | 879 | not calculated | nothing |

Linear expansion of S49 at 300 K, to first order (10⁻⁶/K)
| Run | Along a | Along b | Along c | Least principal value | Middle | Greatest |
| --- | --- | --- | --- | --- | --- | --- |
| Main | 7.3 | 4.6 | 7.1 | 2.6 | 4.6 | 16.1 |
| Repeated with other settings | 7.4 | 4.8 | 7.4 | 3.0 | 4.8 | 16.0 |

Against temperature
| T (K) | Volume expansion, first order (10⁻⁶/K) | Volume expansion, quasi-harmonic over volume (10⁻⁶/K) | Cp, first order (J/(g K)) | Bulk modulus, quasi-harmonic over volume (GPa) |
| --- | --- | --- | --- | --- |
| 100 | 14.5 | 15.6 | 0.134 | 65.6 |
| 200 | 19.9 | 20.4 | 0.235 | 64.6 |
| 300 | 23.3 | 23.4 | 0.306 | 63.8 |
| 400 | 25.3 | 24.9 | 0.349 | 63.0 |
| 600 | 27.1 | 25.6 | 0.391 | 61.7 |
| 900 | 28.1 | none | 0.415 | none |

Sources of the error bar on the first-order volume expansion of S49, added in quadrature
| Source | Arithmetic | Change (10⁻⁶/K) |
| --- | --- | --- |
| supercell, mesh and strain | 23.77 − 23.32 | 0.45 |
| the two theories | 23.38 − 23.32 | 0.06 |

Limits and warnings
No bar covers anharmonicity beyond the quasi-harmonic level or the functional's error.
With the force constants interpolated between the supercell's own wave vectors, S49 has imaginary modes down to 0.33i THz, which are left out of any sum that meets them. At q = (0, 0, 1/5) in the conventional cell's reciprocal axes, interpolation gives 0.33i THz, and a supercell that holds that wave vector gives 0.14 THz. So that mode is an artefact of the interpolation. False softness tends to overstate the atoms' thermal motion, and makes other values that hang on the lowest modes less sure.
For Ag in S49 43% of the rms force isn't harmonic at 300 K, so that element's motion is rough from there.
No separate long-range electric term is added to the phonons, so the splitting of longitudinal from transverse optical modes is missing at Γ and rough near it.
Values above room temperature assume that the phase survives.

Wall time and hardware
The relaxation and the phonons at rest, under strain and at each volume, with their tests, in the learned potential, for S49 (60 atoms in the cell): 180 s on one H100 and 20 CPU cores, both shared with up to five other calculations.
